# A search for hops corrected by DFT for S1: Ta3Al5Te12N2

Its self-consistent runs
| Program | Functional | Cutoff (eV) | Cell | Å³/atom | k-points | Energy (eV) | Pressure (GPa) | Largest force (eV/Å) |
| --- | --- | --- | --- | --- | --- | --- | --- | --- |
| VASP | r2scan+rvv10 (charge -3) | 600 | Al19Ta12N8Te48 | 30.186 | 3 | −2049.27231 | 1.524 | 0.8331 |
| VASP | r2scan+rvv10 (charge -3) | 600 | Al19Ta12N8Te48 | 30.186 | 3 | −2049.53406 | 1.410 | 0.4726 |
| VASP | r2scan+rvv10 (charge -3) | 600 | Al19Ta12N8Te48 | 30.186 | 3 | −2049.61357 | 1.436 | 0.1978 |
| VASP | r2scan+rvv10 (charge -3) | 600 | Al19Ta12N8Te48 | 30.186 | 3 | −2049.63477 | 1.481 | 0.1434 |
| VASP | r2scan+rvv10 (charge -3) | 600 | Al19Ta12N8Te48 | 30.186 | 3 | −2049.39486 | 1.504 | 1.1120 |
| VASP | r2scan+rvv10 (charge -3) | 600 | Al19Ta12N8Te48 | 30.186 | 3 | −2049.64213 | 1.487 | 0.2836 |
| VASP | r2scan+rvv10 (charge -3) | 600 | Al19Ta12N8Te48 | 30.186 | 3 | −2049.66004 | 1.518 | 0.2016 |
| VASP | r2scan+rvv10 (charge -3) | 600 | Al19Ta12N8Te48 | 30.186 | 3 | −2049.67450 | 1.531 | 0.1637 |
| VASP | r2scan+rvv10 (charge -3) | 600 | Al19Ta12N8Te48 | 30.186 | 3 | −2048.16619 | 1.359 | 0.9026 |
| VASP | r2scan+rvv10 (charge -3) | 600 | Al19Ta12N8Te48 | 30.186 | 3 | −2048.37059 | 1.306 | 0.5331 |
| VASP | r2scan+rvv10 (charge -3) | 600 | Al19Ta12N8Te48 | 30.186 | 3 | −2048.46121 | 1.319 | 0.1841 |
| VASP | r2scan+rvv10 (charge -3) | 600 | Al19Ta12N8Te48 | 30.186 | 3 | −2048.47846 | 1.342 | 0.0973 |
| VASP | r2scan+rvv10 (charge -3) | 600 | Al19Ta12N8Te48 | 30.186 | 3 | −2048.49482 | 1.322 | 0.1557 |
| VASP | r2scan+rvv10 (charge -3) | 600 | Al19Ta12N8Te48 | 30.186 | 3 | −2048.39130 | 1.429 | 1.1766 |
| VASP | r2scan+rvv10 (charge -3) | 600 | Al19Ta12N8Te48 | 30.186 | 3 | −2048.70674 | 1.369 | 0.2225 |
| VASP | r2scan+rvv10 (charge -3) | 600 | Al19Ta12N8Te48 | 30.186 | 3 | −2048.70992 | 1.384 | 0.2610 |
| VASP | r2scan+rvv10 (charge -3) | 600 | Al19Ta12N8Te48 | 30.186 | 3 | −2048.73232 | 1.402 | 0.1803 |
| VASP | r2scan+rvv10 (charge -3) | 600 | Al19Ta12N8Te48 | 30.186 | 3 | −2048.74676 | 1.412 | 0.2235 |
